# A search for the first reaction for S52: Sc2Ti3Si3H30

Its self-consistent runs, the preliminary ones and those for corrections included. Energies and band edges depend on the cutoff and k-points, and different programs and functionals share no zero
| Program | Functional | Cutoff (eV) | Cell | Å³/atom | k-points | Energy (eV) | Pressure (GPa) | Largest force (eV/Å) |
| --- | --- | --- | --- | --- | --- | --- | --- | --- |
| VASP | r2scan+rvv10 (spin) | 500 | H2 | 11.780 | 30 | −6.81535 |  | 0.0908 |
| VASP | r2scan+rvv10 | 600 | H2 | 12.342 | 18 | −6.82594 | −0.005 | 0.0026 |
| VASP | r2scan+rvv10 | 600 | H2 | 92.853 | 18 | −6.81724 | 0.263 | 0.1970 |
| VASP | r2scan+rvv10 | 600 | H2 | 9.977 | 6 | −6.82717 | 0.030 | 0.0176 |
| VASP | r2scan+rvv10 | 600 | H2 | 13.197 | 22 | −6.82567 | −0.000 | 0.0004 |
| VASP | r2scan+rvv10 | 600 | H2 | 12.290 | 18 | −6.82590 | 0.002 | 0.0013 |
| VASP | r2scan+rvv10 | 600 | H2 | 12.290 | 75 | −6.82583 | −0.182 | 0.0013 |
| VASP | r2scan+rvv10 (spin) | 500 | Sc6H18 | 7.452 | 7 | −157.78281 |  | 0.0517 |
| VASP | r2scan+rvv10 | 600 | Sc6H18 | 7.340 | 7 | −157.91854 | −0.008 | 0.0097 |
| VASP | r2scan+rvv10 | 600 | Sc6H18 | 7.340 | 24 | −157.90860 | −0.092 | 0.0349 |
| VASP | r2scan+rvv10 | 600 | Sc6H18 | 7.340 | 42 | −157.91564 | −0.067 | 0.0222 |
| VASP | r2scan+rvv10 (spin) | 500 | Si4H16 | 13.736 | 10 | −89.34451 |  | 0.0574 |
| VASP | r2scan+rvv10 | 600 | Si4H16 | 12.224 | 6 | −89.45381 | 0.112 | 0.0250 |
| VASP | r2scan+rvv10 | 600 | Si4H16 | 12.224 | 30 | −89.45343 | −0.008 | 0.0248 |
| VASP | r2scan+rvv10 (spin) | 500 | Ti1H2 | 7.190 | 30 | −23.39856 |  | 0.0000 |
| VASP | r2scan+rvv10 | 600 | Ti1H2 | 7.049 | 40 | −23.42828 | −0.040 | 0.0000 |
| VASP | r2scan+rvv10 (spin) | 500 | Ti1H2 | 7.049 | 102 | −23.41273 |  | 0.0000 |
| VASP | r2scan+rvv10 | 500 | Ti1H2 | 7.049 | 102 | −23.41273 |  | 0.0000 |
| VASP | r2scan+rvv10 | 600 | Ti1H2 | 7.049 | 405 | −23.43035 | 0.011 | 0.0000 |
| VASP | r2scan+rvv10 | 600 | O1H2 | 650.000 | 1 | −15.06425 | −0.002 | 0.0013 |
| VASP | r2scan+rvv10 | 600 | O1H2 | 650.000 | 1 | −15.06426 | −0.002 | 0.0012 |
| VASP | r2scan+rvv10 (spin) | 500 | H24O12 | 7.553 | 6 | −189.25167 |  | 0.1471 |
| VASP | r2scan+rvv10 | 600 | H24O12 | 7.623 | 6 | −189.36404 | 0.038 | 0.0118 |
| VASP | r2scan+rvv10 | 600 | H24O12 | 7.623 | 16 | −189.36405 | −0.232 | 0.0119 |
| VASP | r2scan+rvv10 (spin) | 500 | H24O12 | 7.799 | 6 | −189.14530 |  | 0.1302 |
| VASP | r2scan+rvv10 | 600 | H24O12 | 7.701 | 6 | −189.29032 | 0.011 | 0.0062 |
| VASP | r2scan+rvv10 | 600 | H24O12 | 7.701 | 18 | −189.29003 | −0.193 | 0.0065 |
| VASP | r2scan+rvv10 (spin) | 500 | H8O4 | 6.227 | 12 | −63.04217 |  | 0.1829 |
| VASP | r2scan+rvv10 | 600 | H8O4 | 6.064 | 12 | −63.09340 | 0.126 | 0.0226 |
| VASP | r2scan+rvv10 | 600 | H8O4 | 6.064 | 40 | −63.09294 | −0.169 | 0.0225 |
| VASP | r2scan+rvv10 (spin) | 500 | Sc16O24 | 11.878 | 4 | −512.31870 |  | 0.0277 |
| VASP | r2scan+rvv10 | 600 | Sc16O24 | 11.799 | 3 | −512.43558 | 0.030 | 0.0024 |
| VASP | r2scan+rvv10 | 600 | Sc16O24 | 11.799 | 8 | −512.43739 | 0.024 | 0.0014 |
